# Excerpts of the magnetic runs: Mg5V4SeS12 (part 1 of 3)

The nominal charges in Mg5V4SeS12 are Mg +2, V +4, Se -2 and S -2.

Starting structure, polymorph F3 (state F3-11), from a relaxation in r²SCAN+rVV10 that didn't meet its tolerances
atoms  volume (Å³ an atom)
44     19.012

Our DFT code, linear response in r²SCAN+U, polymorph F3, in a first state, with U in = V 4.0 eV, cell repeated 1×1×1
Crystal: 44 atoms, lattice volume = 836.531 Å³
V (atom 34 and its equivalents): n₀ = 3.5585, χ₀ = -0.4355 eV⁻¹, χ = -0.1470 eV⁻¹, U = 4.494 eV
V (atom 35 and its equivalents): n₀ = 3.5756, χ₀ = -0.4703 eV⁻¹, χ = -0.1495 eV⁻¹, U = 4.546 eV
V (atom 36 and its equivalents): n₀ = 3.5133, χ₀ = -0.3665 eV⁻¹, χ = -0.1424 eV⁻¹, U = 4.292 eV
V (atom 37 and its equivalents): n₀ = 3.5707, χ₀ = -0.4380 eV⁻¹, χ = -0.1494 eV⁻¹, U = 4.393 eV
V (atom 38 and its equivalents): n₀ = 3.6695, χ₀ = -0.5205 eV⁻¹, χ = -0.1458 eV⁻¹, U = 4.908 eV
V (atom 39 and its equivalents): n₀ = 3.6866, χ₀ = -0.4476 eV⁻¹, χ = -0.1424 eV⁻¹, U = 4.749 eV
V (atom 40 and its equivalents): n₀ = 3.5315, χ₀ = -0.4456 eV⁻¹, χ = -0.1446 eV⁻¹, U = 4.665 eV
V (atom 41 and its equivalents): n₀ = 3.6169, χ₀ = -0.4599 eV⁻¹, χ = -0.1492 eV⁻¹, U = 4.511 eV

Our DFT code, linear response in r²SCAN+U, polymorph F3, in the lowest state of the search below, with U in = V 4.57 eV, cell repeated 1×1×1
Crystal: 44 atoms, lattice volume = 836.531 Å³
V (atom 34 and its equivalents): n₀ = 3.5061, χ₀ = -0.3683 eV⁻¹, χ = -0.1393 eV⁻¹, U = 4.458 eV
V (atom 35 and its equivalents): n₀ = 3.5587, χ₀ = -0.4388 eV⁻¹, χ = -0.1496 eV⁻¹, U = 4.400 eV
V (atom 36 and its equivalents): n₀ = 3.4988, χ₀ = -0.3726 eV⁻¹, χ = -0.1433 eV⁻¹, U = 4.288 eV
V (atom 37 and its equivalents): n₀ = 3.5172, χ₀ = -0.3923 eV⁻¹, χ = -0.1480 eV⁻¹, U = 4.206 eV
V (atom 38 and its equivalents): n₀ = 3.6016, χ₀ = -0.4314 eV⁻¹, χ = -0.1507 eV⁻¹, U = 4.309 eV
V (atom 39 and its equivalents): n₀ = 3.5409, χ₀ = -0.4215 eV⁻¹, χ = -0.1437 eV⁻¹, U = 4.580 eV
V (atom 40 and its equivalents): n₀ = 3.5241, χ₀ = -0.3834 eV⁻¹, χ = -0.1452 eV⁻¹, U = 4.271 eV
V (atom 41 and its equivalents): n₀ = 3.5663, χ₀ = -0.4301 eV⁻¹, χ = -0.1520 eV⁻¹, U = 4.246 eV

U by element, polymorph F3. The U used comes from the state before the last search, as the mean over that element's sites, and the last column is how far it moves when recalculated in that search's lowest state
element  U used (eV)  from             change (eV)
V        4.57         linear response  -0.23

Occupation-matrix control in r²SCAN+U, polymorph F3, V with 2 electrons on seven of the cell's eight V ions, over which the whole cell's energy is shared, while the others start as they last ended: 12 of 12 starts converged (the shell has 10 high-spin fillings), and the lowest 10 are listed
start               above lowest (eV an ion)  gap (eV)  moments (μB)
↑ yz x2-y2, ↓ none  0.0000                    0.32      S |m| 0.00 to 0.25 V |m| 1.80 to 2.06
↑ xz yz, ↓ none     0.0072                    0.31      S |m| 0.00 to 0.25 V |m| 1.80 to 2.06
↑ xz x2-y2, ↓ none  0.0072                    0.32      S |m| 0.00 to 0.25 V |m| 1.80 to 2.06
↑ xz xy, ↓ none     0.0105                    0.82      S |m| 0.00 to 0.16 V |m| 1.74 to 1.95
↑ z2 xz, ↓ none     0.0105                    0.82      S |m| 0.00 to 0.16 V |m| 1.74 to 1.95
↑ x2-y2 xy, ↓ none  0.0105                    0.82      S |m| 0.00 to 0.16 V |m| 1.74 to 1.95
↑ z2 xy, ↓ none     0.0105                    0.82      S |m| 0.00 to 0.16 V |m| 1.74 to 1.95
↑ z2 x2-y2, ↓ none  0.0115                    0.85      S |m| 0.00 to 0.16 V |m| 1.74 to 1.95
↑ yz xy, ↓ none     0.0179                    0.78      S |m| 0.00 to 0.16 V |m| 1.79 to 2.00
↑ z2 yz, ↓ none     0.0179                    0.78      S |m| 0.00 to 0.16 V |m| 1.79 to 2.00

Occupation-matrix control in r²SCAN+U, polymorph F3, V with 1 electrons on one of the cell's eight V ions, over which the whole cell's energy is shared, while the others start as they last ended: 5 of 5 starts converged (the shell has 5 high-spin fillings), and the lowest 5 are listed. Heights are counted from the state that the search began with, which lies below them all
start            above lowest (eV an ion)  gap (eV)  moments (μB)
↑ x2-y2, ↓ none  0.0220                    0.67      S |m| 0.00 to 0.18 V |m| 1.80 to 1.98
↑ z2, ↓ none     0.0221                    0.68      S |m| 0.00 to 0.19 V |m| 1.80 to 1.99
↑ xy, ↓ none     0.0252                    0.72      S |m| 0.00 to 0.21 V |m| 1.79 to 2.00
↑ yz, ↓ none     0.0253                    0.73      S |m| 0.00 to 0.21 V |m| 1.79 to 2.00
↑ xz, ↓ none     0.0832                    0.64      S |m| 0.00 to 0.15 V |m| 1.78 to 1.97

Our DFT code, U-ramping in r²SCAN+U, polymorph F3 (some columns)
ramp step   1: up U = 0.0000 eV  F+E_penalty+E_count = -75349.68556506 eV  (n_scf = 47, accepted)
ramp step   2: up U = 0.2500 eV  F+E_penalty+E_count = -75347.93127729 eV  (n_scf = 23, accepted)
ramp step   3: up U = 0.5000 eV  F+E_penalty+E_count = -75346.21959638 eV  (n_scf = 25, accepted)
ramp step   4: up U = 1.0000 eV  F+E_penalty+E_count = -75342.90756279 eV  (n_scf = 35, accepted)
ramp step   5: up U = 1.5000 eV  F+E_penalty+E_count = — eV  (n_scf = 90, rejected: unconverged)
ramp step   6: up U = 1.2500 eV  F+E_penalty+E_count = -75341.30781418 eV  (n_scf = 37, rejected: om_jump)
ramp step   7: up U = 1.1250 eV  F+E_penalty+E_count = -75342.10212889 eV  (n_scf = 34, accepted)
ramp step   8: up U = 1.2500 eV  F+E_penalty+E_count = -75341.30781418 eV  (n_scf = 30, accepted)
ramp step   9: up U = 1.5000 eV  F+E_penalty+E_count = -75339.75504946 eV  (n_scf = 34, rejected: om_jump)
ramp step  10: up U = 1.3750 eV  F+E_penalty+E_count = -75340.52538894 eV  (n_scf = 32, accepted)
ramp step  11: up U = 1.5000 eV  F+E_penalty+E_count = -75339.75504946 eV  (n_scf = 31, accepted)
ramp step  12: up U = 1.7500 eV  F+E_penalty+E_count = -75338.24922038 eV  (n_scf = 34, accepted)
ramp step  13: up U = 2.0000 eV  F+E_penalty+E_count = -75336.78556767 eV  (n_scf = 35, accepted)
ramp step  14: up U = 2.5000 eV  F+E_penalty+E_count = -75333.96483994 eV  (n_scf = 40, accepted)
(the later steps, up to the full U, are left out; the next table has where the ramp ended)

The routes to the ground state at that U, polymorph F3. Each is named for its start, which the run is free to leave. The fillings tried have the nominal charge's count of electrons, or one within an electron of it. Where none of them beat the state that the search began with, an element's lowest filling is that state's
route                          E (eV)        gap (eV)  moments (μB)
lowest of all                  -75323.34235  1.079     S |m| 0.00 to 0.13 V +1.78,-1.71,+1.85,+1.78,+1.75,-1.68,+1.81,+1.80
each element's lowest filling  -75323.23976  0.313     S |m| 0.00 to 0.25 V +1.83,+1.84,+1.89,+1.91,+2.05,+2.06,+1.80,+1.98
Our code's search              -75323.14346  0.09      S |m| 0.00 to 0.25 V +2.09,+2.03,+1.89,+1.91,+2.05,+2.05,+1.80,+2.07
U-ramping                      -75323.34235  1.079     S |m| 0.00 to 0.13 V +1.78,-1.71,+1.85,+1.78,+1.75,-1.68,+1.81,+1.80

Unlike fillings after relaxation of the cell and atoms in r²SCAN+U+D4, polymorph F3. The spin orders are calculated on filling 2
state      atoms  volume (Å³ an atom)  space group  E (eV)        gap (eV)  moments (μB)
filling 1  44     20.677               P1           -75331.89533  1.235     S |m| 0.00 to 0.17 V +1.92,+1.94,+1.96,+1.92,+1.93,+1.90,+1.90,+1.93
filling 2  44     20.687               P1           -75331.91986  1.16      S |m| 0.00 to 0.16 V +1.92,+1.92,+1.95,+1.94,+1.90,+1.89,+1.90,+1.93
filling 3  44     20.678               P1           -75331.89503  1.239     S |m| 0.00 to 0.17 V +1.92,+1.94,+1.96,+1.92,+1.93,+1.90,+1.90,+1.93

The same in HSE06+D4, polymorph F3
state      E (eV)        gap (eV)  moments (μB)
filling 2  -75195.13031  1.163     V +1.77,+1.77,+1.79,+1.80,+1.77,+1.75,+1.77,+1.80
filling 1  -75195.10157  1.342     V +1.77,+1.78,+1.80,+1.79,+1.76,+1.74,+1.77,+1.79

The primitive cell to which the supercells and wavevectors below refer, and its spins, polymorph F3
a =   7.0124  -0.0199  -0.0571  (Å; length 7.013)
b =  -3.5099   6.2009  -0.1917  (Å; length 7.128)
c =  -2.8688  -3.2031  21.1037  (Å; length 21.537)
element  fractional position   moment (μB)
V        0.5749 0.4888 0.9789  +1.92
V        0.5694 0.0118 0.9790  +1.92
V        0.0842 0.5008 0.9901  +1.95
V        0.4045 0.6112 0.5041  +1.94
V        0.9122 0.1033 0.5070  +1.90
V        0.9075 0.6374 0.5103  +1.89
V        0.3898 0.1089 0.5147  +1.90
V        0.0914 0.0020 0.9775  +1.93

Collinear spin orders in r²SCAN+U, polymorph F3: the lowest 14 of 33, each against parallel spins in its own supercell (rows of the matrix on the primitive cell)
supercell    spins             above parallel (meV a primitive cell)  gap (eV)
100/010/002  dddddddduuuddddu  0.438                                  1.16
100/010/001  uuuddddu          0.983                                  1.16
110/020/001  udduduuuduududdd  40.630                                 1.29
110/020/001  ddduuuuduuududdu  42.670                                 1.33
100/010/001  uuududdu          48.617                                 1.20
100/010/001  uddddudd          49.402                                 1.21
100/010/001  udduudud          50.101                                 1.21
101/011/002  uuuuuuuudddudddd  52.278                                 1.32
100/020/001  duddddduuduuudud  54.245                                 1.25
110/020/001  uddduuuuuuuudddd  57.228                                 1.28
100/020/001  uudduduudddududd  61.579                                 1.25
100/020/001  uuuudududdduudud  64.353                                 1.24
100/010/001  uuuuuudd          65.005                                 1.24
100/010/001  uuuuddud          67.661                                 1.26

The order that is called the lowest from here on, polymorph F3
uuuuuuuu in 100/010/001

Heisenberg fit, E = −Σ J s·s′ over pairs of unit spins within 11.5 Å, polymorph F3: 33 orders, rms energy 84.960 meV, rms miss of an order that is left out 15.792 meV
pair  distance (Å)  pairs a cell  J (meV)         error (meV)
V–V   3.31–3.50     8             1.144           0.654
V–V   3.52–3.71     13            4.708           0.391
V–V   3.74–3.82     3             2.941           1.101
V–V   5.96–6.14     13            not determined
V–V   6.17–6.33     11            not determined
V–V   7.01–7.13     24            not determined
V–V   9.09–9.28     14            not determined
V–V   9.29–9.47     21            not determined
V–V   9.49–9.65     13            not determined
V–V   9.85–10.03    4             not determined
V–V   10.07–10.27   6             not determined
V–V   10.29–10.49   10            not determined
V–V   10.51–10.70   13            not determined
V–V   10.71–10.88   13            not determined
V–V   10.95–11.14   11            not determined
V–V   11.15–11.35   15            not determined
V–V   11.36–11.48   6             not determined

Our DFT code, HSE06, polymorph F3, the lowest order, run in supercell 100/010/002
Crystal: 88 atoms, lattice volume = 1820.426 Å³
Magnetization: 32.0000 μB (396.0000 up, 364.0000 down)
Absolute magnetization: 36.7278 μB (∫|ρ↑−ρ↓|, with the PAW one-centre terms)
E sigma→0 (E₀):  -150367.486004 eV

Our DFT code, HSE06, polymorph F3, a rival (dddddddduuuddddu in 100/010/002), run in supercell 100/010/002
Crystal: 88 atoms, lattice volume = 1820.426 Å³
Magnetization: -16.0000 μB (372.0000 up, 388.0000 down)
Absolute magnetization: 36.7067 μB (∫|ρ↑−ρ↓|, with the PAW one-centre terms)
E sigma→0 (E₀):  -150367.483136 eV


Classical Monte Carlo on the fitted couplings, without anisotropy, polymorph F3. Those that aren't determined keep the damped fit's own values. The order parameter m is the root of the spins' share in their strongest wavevector, and the other columns are the largest cell's. χ is from the net moment's mean square with nothing subtracted, so in a cell with a net moment it grows with the cell
T (K)  m, 576 spins  m, 1024 spins  m, 4608 spins  C (k_B a spin)  χ (μB/T a spin)  net moment / saturation  wavevector
9.02   0.800         0.797          0.606          1.16            113              0.509                    0 0 0.25
11.2   0.722         0.687          0.589          1.07            59.2             0.416                    0 0 0.25
14.8   0.676         0.732          0.610          1.03            22.5             0.292                    0 0 0.25
19.6   0.667         0.637          0.611          1.15            9.12             0.196                    0 0 0.25
24.3   0.638         0.640          0.525          1.23            32.5             0.453                    0 0 0
32.2   0.557         0.529          0.433          1.69            4.38             0.181                    0 0 0.25
42.8   0.390         0.320          0.197          1.59            0.689            0.080                    0 0 0.25
52.9   0.270         0.218          0.125          1.11            0.209            0.049                    0 0 0.25
70.2   0.226         0.180          0.093          0.59            0.0511           0.028                    0 0 0.25
86.8   0.212         0.166          0.084          0.37            0.033            0.026                    0 0.083 0

Peaks in that Monte Carlo, polymorph F3
spins  peak of m's variance (K)  maximum of smoothed C (K)  its height (k_B a spin)
576    5.95                      37.1                       1.51
1024   3.82                      42.8                       1.66
4608   30.05                     37.1                       1.60
peak of m's variance for 8 sets of couplings drawn from the fit's errors, each cooled through half as many temperatures, 576 spins (K): 12.96, 17.75, 29.51, 26.64, 13.21, 10.94, 11.76, 6.01
their standard deviation (K): 8.1
m at the lowest temperature (2 K), from the smallest cell to the largest: 0.727, 0.970, 0.851
the largest cell's strongest wavevector at the 43 temperatures below the peak: 0 0 0.25 at 38; 0 0 0 at 5
its highest m there: 0.851

The lowest order after its own relaxation in r²SCAN+U+D4, polymorph F3
state         atoms  volume (Å³ an atom)  space group  E (eV)        gap (eV)  moments (μB)
lowest order  44     20.687               P1           -75331.91986  1.161     S |m| 0.00 to 0.16 V +1.92,+1.92,+1.95,+1.94,+1.90,+1.89,+1.90,+1.93


Our DFT code, the lowest of the runs with spin–orbit coupling, polymorph F3. Fully relativistic potentials give this energy a zero of its own.
  R²SCAN+U gives a shell that isn't half full too little orbital moment, in an f shell by several times, so its orbital and total
  moments here are unreliable
Magnetization: |M| = 15.9960 μB,  M = (-9.7632, +1.3075, +12.6033) μB
E sigma→0 (E₀):  -75305.755930 eV
--- Hubbard shell moments (per corrected site; Tr N in electrons; μ in μ_B) ---
  shell 0 (V): Tr N=3.4041  μ_S=(-1.3637, +0.1828, +1.7605)  μ_L=(+0.0218, +0.0041, -0.0188)  μ=(-1.3419, +0.1869, +1.7416)
  shell 1 (V): Tr N=3.3957  μ_S=(-1.3721, +0.1839, +1.7709)  μ_L=(+0.0134, -0.0102, -0.0174)  μ=(-1.3587, +0.1737, +1.7535)
  shell 2 (V): Tr N=3.3981  μ_S=(-1.3911, +0.1864, +1.7952)  μ_L=(+0.0253, +0.0046, -0.0238)  μ=(-1.3658, +0.1910, +1.7715)
  shell 3 (V): Tr N=3.3728  μ_S=(-1.3694, +0.1835, +1.7676)  μ_L=(+0.0241, +0.0067, -0.0268)  μ=(-1.3453, +0.1901, +1.7407)
  shell 4 (V): Tr N=3.3909  μ_S=(-1.3495, +0.1808, +1.7420)  μ_L=(+0.0240, +0.0001, -0.0287)  μ=(-1.3255, +0.1809, +1.7133)
  (the other shells' lines are left out)



Our DFT code, high-frequency dielectric tensor by linear response in HSE06, polymorph F3, and the hybrid's share of exact exchange
  6.188   -0.072    0.082
 -0.072    5.941   -0.304
  0.082   -0.304    6.644
3 / trace = 3 / 18.773 = 0.16
Our DFT code warned that the k-mesh looks too coarse for this response.

On the structure relaxed in r2SCAN+EpsX+D4, polymorph F3 (44 atoms, P1, 19.695 Å³ an atom). The gaps are between the points of a coarse k-mesh, and so are upper limits
method and order              E (eV)        gap (eV)  net moment (μB)  moments (μB)
r2SCAN+EpsX+D4, lowest order  -75342.29743  1.412     16.0             S |m| 0.00 to 0.13 V +1.69,+1.74,+1.76,+1.80,+1.76,+1.73,+1.72,+1.85
HSE06+D4, lowest order        -75196.07717  1.274     16.0             S |m| 0.00 to 0.12 V +1.68,+1.72,+1.74,+1.79,+1.74,+1.72,+1.71,+1.83

The lowest order's own cell after that relaxation, and its moments over 0.3 μB, polymorph F3
a =   6.8638   0.0090  -0.0141  (Å; length 6.864)
b =  -3.4123   6.0564  -0.2780  (Å; length 6.957)
c =  -2.6932  -3.3712  20.9946  (Å; length 21.433)
element  fractional position   moment (μB)
V        0.5719 0.4668 0.9775  +1.69
V        0.5532 0.0026 0.9765  +1.74
V        0.0816 0.4804 0.9890  +1.76
V        0.4155 0.6433 0.5065  +1.80
V        0.9293 0.1364 0.5093  +1.76
V        0.9186 0.6880 0.5131  +1.73
V        0.3753 0.1313 0.5163  +1.72
V        0.0957 0.9844 0.9768  +1.85

Starting structure, polymorph F1 (state F1-1), as r²SCAN+rVV10 relaxed it
atoms  volume (Å³ an atom)
22     19.702

Our DFT code, linear response in r²SCAN+U, polymorph F1, in a first state, with U in = V 4.0 eV, cell repeated 1×1×1
Crystal: 22 atoms, lattice volume = 433.439 Å³
V (atom 17 and its equivalents): n₀ = 3.5536, χ₀ = -0.4510 eV⁻¹, χ = -0.1475 eV⁻¹, U = 4.546 eV
V (atom 18 and its equivalents): n₀ = 3.5295, χ₀ = -0.3802 eV⁻¹, χ = -0.1415 eV⁻¹, U = 4.426 eV
V (atom 19 and its equivalents): n₀ = 3.5685, χ₀ = -0.4211 eV⁻¹, χ = -0.1487 eV⁻¹, U = 4.336 eV
V (atom 20 and its equivalents): n₀ = 3.6151, χ₀ = -0.4773 eV⁻¹, χ = -0.1508 eV⁻¹, U = 4.515 eV

Our DFT code, linear response in r²SCAN+U, polymorph F1, in the lowest state of the search below, with U in = V 4.46 eV, cell repeated 1×1×1
Crystal: 22 atoms, lattice volume = 433.439 Å³
V (atom 17 and its equivalents): n₀ = 3.5610, χ₀ = -0.4159 eV⁻¹, χ = -0.1517 eV⁻¹, U = 4.184 eV
V (atom 18 and its equivalents): n₀ = 3.5057, χ₀ = -0.3562 eV⁻¹, χ = -0.1406 eV⁻¹, U = 4.305 eV
V (atom 19 and its equivalents): n₀ = 3.5294, χ₀ = -0.4033 eV⁻¹, χ = -0.1496 eV⁻¹, U = 4.204 eV
V (atom 20 and its equivalents): n₀ = 3.5197, χ₀ = -0.3964 eV⁻¹, χ = -0.1411 eV⁻¹, U = 4.558 eV

U by element, polymorph F1. The U used comes from the state before the last search, as the mean over that element's sites, and the last column is how far it moves when recalculated in that search's lowest state
element  U used (eV)  from             change (eV)
V        4.46         linear response  -0.15

Occupation-matrix control in r²SCAN+U, polymorph F1, V with 2 electrons: 12 of 12 starts converged (the shell has 10 high-spin fillings), and the lowest 10 are listed
start               above lowest (eV an ion)  gap (eV)  moments (μB)
↑ xz yz, ↓ none     0.0000                    1.09      S |m| 0.00 to 0.14 V |m| 1.82 to 1.91
↑ xz x2-y2, ↓ none  0.0000                    1.09      S |m| 0.00 to 0.14 V |m| 1.82 to 1.91
↑ yz x2-y2, ↓ none  0.0000                    1.09      S |m| 0.00 to 0.14 V |m| 1.82 to 1.91
↑ x2-y2 xy, ↓ none  0.0000                    1.08      S |m| 0.00 to 0.14 V |m| 1.82 to 1.91
↑ z2 xy, ↓ none     0.0188                    1.09      S |m| 0.00 to 0.12 V |m| 1.81 to 1.92
↑ yz xy, ↓ none     0.0202                    1.17      S |m| 0.00 to 0.13 V |m| 1.76 to 1.89
↑ z2 yz, ↓ none     0.0202                    1.17      S |m| 0.00 to 0.13 V |m| 1.76 to 1.89
↑ z2 x2-y2, ↓ none  0.0202                    1.17      S |m| 0.00 to 0.13 V |m| 1.76 to 1.89
↑ xz xy, ↓ none     0.0266                    1.12      S |m| 0.00 to 0.11 V |m| 1.76 to 1.92
↑ z2 xz, ↓ none     0.0471                    0.77      S |m| 0.00 to 0.13 V |m| 1.80 to 1.98

Our DFT code, U-ramping in r²SCAN+U, polymorph F1 (some columns)
ramp step   1: up U = 0.0000 eV  F+E_penalty+E_count = -37675.04152029 eV  (n_scf = 39, accepted)
ramp step   2: up U = 0.2500 eV  F+E_penalty+E_count = -37674.17242631 eV  (n_scf = 20, accepted)
ramp step   3: up U = 0.5000 eV  F+E_penalty+E_count = -37673.32337494 eV  (n_scf = 21, accepted)
ramp step   4: up U = 1.0000 eV  F+E_penalty+E_count = -37671.67837188 eV  (n_scf = 26, accepted)
ramp step   5: up U = 1.5000 eV  F+E_penalty+E_count = -37670.10910844 eV  (n_scf = 32, rejected: om_jump)
ramp step   6: up U = 1.2500 eV  F+E_penalty+E_count = -37670.88222754 eV  (n_scf = 27, accepted)
ramp step   7: up U = 1.5000 eV  F+E_penalty+E_count = -37670.10910844 eV  (n_scf = 27, rejected: om_jump)
ramp step   8: up U = 1.3750 eV  F+E_penalty+E_count = -37670.49256658 eV  (n_scf = 25, accepted)
ramp step   9: up U = 1.5000 eV  F+E_penalty+E_count = -37670.10910844 eV  (n_scf = 24, accepted)
ramp step  10: up U = 1.7500 eV  F+E_penalty+E_count = -37669.35992747 eV  (n_scf = 26, accepted)
ramp step  11: up U = 2.0000 eV  F+E_penalty+E_count = -37668.63203868 eV  (n_scf = 26, accepted)
ramp step  12: up U = 2.5000 eV  F+E_penalty+E_count = -37667.22997506 eV  (n_scf = 29, accepted)
ramp step  13: up U = 3.0000 eV  F+E_penalty+E_count = -37665.88701007 eV  (n_scf = 30, accepted)
ramp step  14: up U = 3.7500 eV  F+E_penalty+E_count = -37663.96162276 eV  (n_scf = 34, accepted)
(the later steps, up to the full U, are left out; the next table has where the ramp ended)

The routes to the ground state at that U, polymorph F1. Each is named for its start, which the run is free to leave. The fillings tried have the nominal charge's count of electrons, or one within an electron of it. Where none of them beat the state that the search began with, an element's lowest filling is that state's
route                          E (eV)        gap (eV)  moments (μB)
lowest of all                  -37662.22082  1.488     S |m| 0.00 to 0.11 V +1.78,+1.80,+1.78,-1.71
each element's lowest filling  -37662.09757  1.077     S |m| 0.00 to 0.14 V +1.82,+1.83,+1.90,+1.91
Our code's search              -37662.09758  1.088     S |m| 0.00 to 0.14 V +1.82,+1.83,+1.90,+1.91
U-ramping                      -37662.22082  1.488     S |m| 0.00 to 0.11 V +1.78,+1.80,+1.78,-1.71

Unlike fillings after relaxation of the cell and atoms in r²SCAN+U+D4, polymorph F1. The spin orders are calculated on filling 1
state                      atoms  volume (Å³ an atom)  space group  E (eV)        gap (eV)  moments (μB)
filling 1                  22     21.273               P1           -37666.26435  1.675     S |m| 0.00 to 0.13 V +1.92,+1.91,+1.92,+1.92
filling 2 (stopped short)  22     19.702               P1           -37664.4905   1.13      S |m| 0.00 to 0.11 V +1.91,+1.83,+1.80,+1.81
filling 3 (stopped short)  22     20.998               P1           -37663.66204  1.979     V -0.01,+0.01,-0.00,+0.01

The primitive cell to which the supercells and wavevectors below refer, and its spins, polymorph F1
a =   7.0900  -0.0271   0.2525  (Å; length 7.095)
b =   3.4991   6.1056   0.1811  (Å; length 7.040)
c =   2.0043   3.1025  10.8879  (Å; length 11.497)
element  fractional position   moment (μB)
V        0.0518 0.5323 0.9876  +1.92
V        0.5584 0.5367 0.0075  +1.91
V        0.5433 0.0491 0.9866  +1.92
V        0.0485 0.0623 0.9951  +1.92

Collinear spin orders in r²SCAN+U, polymorph F1: the lowest 14 of 42, each against parallel spins in its own supercell (rows of the matrix on the primitive cell)
supercell    spins         above parallel (meV a primitive cell)  gap (eV)
101/010/002  udduduud      -8.928                                 1.84
200/010/001  uududdud      -8.816                                 1.85
100/010/002  uduududd      -0.078                                 1.58
100/010/003  uuuududduduu  0.056                                  1.57
102/011/003  udududduduud  3.753                                  1.85
102/012/003  uuuududuudud  4.200                                  1.77
100/011/002  udddduuu      4.408                                  1.85
101/011/002  uuuddddu      4.515                                  1.85
110/020/001  ududdudu      4.836                                  1.84
100/011/002  uudddduu      5.898                                  1.90
110/020/001  uuuddddu      5.937                                  1.86
110/020/001  uududdud      6.007                                  1.86
101/011/002  ududdudu      6.147                                  1.86
101/010/003  uduuduuddudd  6.362                                  1.81



Our DFT code, HSE06, polymorph F1, the lowest order, run in supercell 101/010/002
Crystal: 44 atoms, lattice volume = 936.033 Å³
Magnetization: 0.0000 μB (190.0000 up, 190.0000 down)
Absolute magnetization: 17.8204 μB (∫|ρ↑−ρ↓|, with the PAW one-centre terms)
E sigma→0 (E₀):  -75184.262796 eV

Our DFT code, HSE06, polymorph F1, a rival (uuuu in 100/010/001), run in supercell 101/010/002
Crystal: 44 atoms, lattice volume = 936.033 Å³
Magnetization: 16.0000 μB (198.0000 up, 182.0000 down)
Absolute magnetization: 18.3700 μB (∫|ρ↑−ρ↓|, with the PAW one-centre terms)
E sigma→0 (E₀):  -75184.144634 eV

That rival above the lowest order, polymorph F1. It is the closest among the orders that fit one supercell with the lowest, kept their moments before the hybrid and differ from it in the fitted pairs' alignments. The hybrid's difference is rounded to a hundredth of a meV
functional  meV a primitive cell
r²SCAN+U    8.928
HSE06       59.080
other orders that lie below that rival in r²SCAN+U and weren't run in HSE06: 2, the nearest within 0.112 meV of the lowest



The lowest order after its own relaxation in r²SCAN+U+D4, polymorph F1. A supercell has its own k-mesh, so this energy doesn't compare with the primitive cell's
state         atoms  volume (Å³ an atom)  space group  E (eV)        gap (eV)  moments (μB)
lowest order  44     21.224               P1           -75332.51297  1.721     S |m| 0.00 to 0.12 V +1.89,-1.89,-1.87,+1.89,-1.89,+1.89,+1.87,-1.89


Our DFT code, the lowest of the runs with spin–orbit coupling, polymorph F1. Fully relativistic potentials give this energy a zero of its own.
  R²SCAN+U gives a shell that isn't half full too little orbital moment, in an f shell by several times, so its orbital and total
  moments here are unreliable
Magnetization: |M| = 0.0000 μB,  M = (+0.0000, -0.0000, +0.0000) μB
E sigma→0 (E₀):  -75306.490152 eV
--- Hubbard shell moments (per corrected site; Tr N in electrons; μ in μ_B) ---
  shell 0 (V): Tr N=3.4052  μ_S=(+0.8370, +1.8965, -0.7817)  μ_L=(-0.0182, -0.0283, +0.0122)  μ=(+0.8188, +1.8681, -0.7695)
  shell 1 (V): Tr N=3.4160  μ_S=(-0.8286, -1.8772, +0.7737)  μ_L=(+0.0132, +0.0208, -0.0191)  μ=(-0.8154, -1.8565, +0.7546)
  shell 2 (V): Tr N=3.3967  μ_S=(-0.8207, -1.8597, +0.7665)  μ_L=(+0.0182, +0.0278, -0.0085)  μ=(-0.8025, -1.8319, +0.7580)
  shell 3 (V): Tr N=3.4034  μ_S=(+0.8288, +1.8777, -0.7737)  μ_L=(-0.0030, -0.0269, +0.0016)  μ=(+0.8257, +1.8508, -0.7721)
  shell 4 (V): Tr N=3.4052  μ_S=(-0.8370, -1.8965, +0.7817)  μ_L=(+0.0182, +0.0283, -0.0122)  μ=(-0.8188, -1.8681, +0.7695)
  (the other shells' lines are left out)



Our DFT code, high-frequency dielectric tensor by linear response in HSE06, polymorph F1, and the hybrid's share of exact exchange
  5.960    0.155    0.167
  0.155    6.235    0.121
  0.167    0.121    6.718
3 / trace = 3 / 18.912 = 0.159
Our DFT code warned that the k-mesh looks too coarse for this response.

On the structure relaxed in r2SCAN+EpsX+D4, polymorph F1 (44 atoms, P1, 20.325 Å³ an atom). The gaps are between the points of a coarse k-mesh, and so are upper limits
method and order                E (eV)        gap (eV)  net moment (μB)  moments (μB)
r2SCAN+EpsX+D4, lowest order    -75342.63399  1.945     0.0              V +1.76,-1.69,-1.66,+1.63,-1.76,+1.69,+1.66,-1.63
r2SCAN+EpsX+D4, parallel spins  -75342.33507  1.866     16.0             V +1.81,+1.73,+1.74,+1.68,+1.81,+1.73,+1.74,+1.68
HSE06+D4, lowest order          -75196.34302  1.698     0.0              V +1.74,-1.68,-1.65,+1.62,-1.74,+1.68,+1.65,-1.62


Starting structure, polymorph S12, as r²SCAN+rVV10 relaxed it
atoms  volume (Å³ an atom)
44     19.264

Our DFT code, linear response in r²SCAN+U, polymorph S12, in a first state, with U in = V 4.0 eV, cell repeated 1×1×1
Crystal: 44 atoms, lattice volume = 847.627 Å³
V (atom 34 and its equivalents): n₀ = 3.6646, χ₀ = -0.4834 eV⁻¹, χ = -0.1421 eV⁻¹, U = 4.915 eV
V (atom 35 and its equivalents): n₀ = 3.6560, χ₀ = -0.4949 eV⁻¹, χ = -0.1430 eV⁻¹, U = 4.948 eV
V (atom 36 and its equivalents): n₀ = 3.4988, χ₀ = -0.3882 eV⁻¹, χ = -0.1461 eV⁻¹, U = 4.262 eV
V (atom 37 and its equivalents): n₀ = 3.6350, χ₀ = -0.5293 eV⁻¹, χ = -0.1564 eV⁻¹, U = 4.487 eV
V (atom 38 and its equivalents): n₀ = 3.5341, χ₀ = -0.4332 eV⁻¹, χ = -0.1465 eV⁻¹, U = 4.505 eV
V (atom 39 and its equivalents): n₀ = 3.5497, χ₀ = -0.4307 eV⁻¹, χ = -0.1488 eV⁻¹, U = 4.387 eV
V (atom 40 and its equivalents): n₀ = 3.5921, χ₀ = -0.4544 eV⁻¹, χ = -0.1533 eV⁻¹, U = 4.304 eV
V (atom 41 and its equivalents): n₀ = 3.6356, χ₀ = -0.5249 eV⁻¹, χ = -0.1510 eV⁻¹, U = 4.696 eV

Our DFT code, linear response in r²SCAN+U, polymorph S12, in the lowest state of the search below, with U in = V 4.56 eV, cell repeated 1×1×1
Crystal: 44 atoms, lattice volume = 847.627 Å³
V (atom 34 and its equivalents): n₀ = 3.6717, χ₀ = -0.4082 eV⁻¹, χ = -0.1349 eV⁻¹, U = 4.927 eV
V (atom 35 and its equivalents): n₀ = 3.6416, χ₀ = -0.4546 eV⁻¹, χ = -0.1406 eV⁻¹, U = 4.893 eV
V (atom 36 and its equivalents): n₀ = 3.4738, χ₀ = -0.3592 eV⁻¹, χ = -0.1409 eV⁻¹, U = 4.310 eV
V (atom 37 and its equivalents): n₀ = 3.5314, χ₀ = -0.4028 eV⁻¹, χ = -0.1470 eV⁻¹, U = 4.311 eV
V (atom 38 and its equivalents): n₀ = 3.5093, χ₀ = -0.3686 eV⁻¹, χ = -0.1420 eV⁻¹, U = 4.325 eV
V (atom 39 and its equivalents): n₀ = 3.5027, χ₀ = -0.3719 eV⁻¹, χ = -0.1398 eV⁻¹, U = 4.461 eV
V (atom 40 and its equivalents): n₀ = 3.5480, χ₀ = -0.4158 eV⁻¹, χ = -0.1450 eV⁻¹, U = 4.485 eV
V (atom 41 and its equivalents): n₀ = 3.5752, χ₀ = -0.4582 eV⁻¹, χ = -0.1499 eV⁻¹, U = 4.480 eV



Occupation-matrix control in r²SCAN+U, polymorph S12, V with 1 electrons on one of the cell's eight V ions, over which the whole cell's energy is shared, while the others start as they last ended: 5 of 5 starts converged (the shell has 5 high-spin fillings), and the lowest 5 are listed
start            above lowest (eV an ion)  gap (eV)  moments (μB)
↑ xy, ↓ none     0.0000                    0.00      S |m| 0.00 to 0.18 V |m| 1.82 to 2.14
↑ x2-y2, ↓ none  0.0000                    0.00      S |m| 0.00 to 0.18 V |m| 1.82 to 2.15
↑ yz, ↓ none     0.0001                    0.00      S |m| 0.00 to 0.19 V |m| 1.82 to 2.14
↑ xz, ↓ none     0.0666                    0.45      S |m| 0.00 to 0.13 V |m| 1.81 to 1.90
↑ z2, ↓ none     0.0666                    0.45      S |m| 0.00 to 0.13 V |m| 1.81 to 1.90

Occupation-matrix control in r²SCAN+U, polymorph S12, V with 2 electrons on seven of the cell's eight V ions, over which the whole cell's energy is shared, while the others start as they last ended: 12 of 12 starts converged (the shell has 10 high-spin fillings), and the lowest 10 are listed. Heights are counted from the state that the search began with, which lies below them all
start               above lowest (eV an ion)  gap (eV)  moments (μB)
↑ yz xy, ↓ none     0.0002                    0.00      S |m| 0.00 to 0.19 V |m| 1.82 to 2.13
↑ z2 yz, ↓ none     0.0002                    0.00      S |m| 0.00 to 0.19 V |m| 1.82 to 2.13
↑ x2-y2 xy, ↓ none  0.0002                    0.00      S |m| 0.00 to 0.19 V |m| 1.82 to 2.13
↑ z2 xz, ↓ none     0.0071                    0.35      S |m| 0.00 to 0.12 V |m| 1.81 to 1.92
↑ xz xy, ↓ none     0.0077                    0.00      S |m| 0.00 to 0.17 V |m| 1.82 to 2.16
↑ z2 xy, ↓ none     0.0077                    0.00      S |m| 0.00 to 0.17 V |m| 1.82 to 2.16
↑ yz x2-y2, ↓ none  0.0078                    0.00      S |m| 0.00 to 0.18 V |m| 1.82 to 2.15
↑ xz yz, ↓ none     0.0131                    0.00      S |m| 0.00 to 0.17 V |m| 1.82 to 2.14
↑ xz x2-y2, ↓ none  0.0154                    0.00      S |m| 0.00 to 0.20 V |m| 1.81 to 2.17
↑ z2 x2-y2, ↓ none  0.0204                    0.00      S |m| 0.00 to 0.16 V |m| 1.77 to 2.22

The routes to the ground state at that U, polymorph S12. Each is named for its start, which the run is free to leave. The fillings tried have the nominal charge's count of electrons, or one within an electron of it. Where none of them beat the state that the search began with, an element's lowest filling is that state's
route                          E (eV)         gap (eV)  moments (μB)
lowest of all                  -75324.15568   0.0       S |m| 0.00 to 0.18 V +2.15,+2.10,+1.90,+1.89,+1.82,+1.83,+1.86,+1.95
each element's lowest filling  -75324.15568   0.0       S |m| 0.00 to 0.18 V +2.15,+2.10,+1.90,+1.89,+1.82,+1.83,+1.86,+1.95
Our code's search              -75324.06486   0.0       S |m| 0.00 to 0.20 V +1.87,+1.82,+1.89,+2.17,+1.81,+1.86,+2.01,+1.89
U-ramping                      not converged            none

Unlike fillings after relaxation of the cell and atoms in r²SCAN+U+D4, polymorph S12. The spin orders are calculated on filling 1
state                      atoms  volume (Å³ an atom)  space group  E (eV)        gap (eV)  moments (μB)
filling 1                  44     20.716               P1           -75332.58702  0.484     S |m| 0.00 to 0.27 V +2.47,+1.95,+1.94,+1.90,+1.94,+1.92,+1.92,+1.91
filling 2 (stopped short)  44     19.264               P1           -75329.14697  0.363     S |m| 0.00 to 0.12 V +1.91,+1.88,+1.87,+1.88,+1.82,+1.82,+1.85,+1.84
filling 3 (stopped short)  44     19.264               P1           -75329.07403  0.493     S |m| 0.00 to 0.13 V +1.78,+1.88,+1.87,+1.88,+1.82,+1.82,+1.85,+1.90

The primitive cell to which the supercells and wavevectors below refer, and its spins, polymorph S12
a =   7.0362   0.0340  -0.0510  (Å; length 7.036)
b =   3.5304   6.2840   0.1399  (Å; length 7.209)
c =   0.4081   1.0320  20.6953  (Å; length 20.725)
element  fractional position   moment (μB)
V        0.3630 0.5911 0.9923  +2.47
V        0.9028 0.5776 0.9861  +1.95
V        0.3864 0.0725 0.9997  +1.94
V        0.7569 0.4556 0.5082  +1.90
V        0.2314 0.9656 0.5174  +1.94
V        0.7500 0.9550 0.5087  +1.92
V        0.2179 0.4759 0.5124  +1.92
V        0.9031 0.0589 0.9836  +1.91

